# A search for the whole electrode reaction for S1: Ba4SnW3O14

Its self-consistent runs, the preliminary ones and those for corrections included. Energies and band edges depend on the cutoff and k-points, and different programs and functionals share no zero
| Program | Functional | Cutoff (eV) | Cell | Å³/atom | k-points | Energy (eV) | Pressure (GPa) | Largest force (eV/Å) |
| --- | --- | --- | --- | --- | --- | --- | --- | --- |
| VASP | r2scan+rvv10 (spin) | 500 | Ba1Sn1O3 | 14.081 | 10 | −81.70146 |  | 0.0000 |
| VASP | r2scan+rvv10 | 600 | Ba1Sn1O3 | 13.992 | 8 | −81.70229 | 0.021 | 0.0000 |
| VASP | r2scan+rvv10 | 600 | Ba1Sn1O3 | 13.992 | 20 | −81.71220 | 0.075 | 0.0000 |
| VASP | r2scan+rvv10 (spin) | 500 | Ba6W4O18 | 14.838 | 6 | −563.83253 |  | 0.0820 |
| VASP | r2scan+rvv10 | 600 | Ba6W4O18 | 14.630 | 6 | −563.89474 | −0.031 | 0.0174 |
| VASP | r2scan+rvv10 | 600 | Ba6W4O18 | 14.630 | 12 | −563.89476 | −0.027 | 0.0175 |
| VASP | r2scan+rvv10 (spin) | 500 | Ba2W2O8 | 16.883 | 8 | −241.88504 |  | 0.1497 |
| VASP | r2scan+rvv10 | 600 | Ba2W2O8 | 16.572 | 5 | −241.91965 | −0.151 | 0.0100 |
| VASP | r2scan+rvv10 | 600 | Ba2W2O8 | 16.572 | 24 | −241.92040 | −0.120 | 0.0096 |
| VASP | r2scan+rvv10 (spin) | 500 | Li2O1 | 7.961 | 16 | −19.90133 |  | 0.0000 |
| VASP | r2scan+rvv10 | 600 | Li2O1 | 7.968 | 10 | −19.90801 | 0.002 | 0.0000 |
| VASP | r2scan+rvv10 | 600 | Li2O1 | 7.968 | 35 | −19.90823 | 0.003 | 0.0000 |
| VASP | r2scan+rvv10 (spin) | 500 | Ba3Sn1O1 | 32.473 | 6 | −120.44121 |  | 0.0000 |
| VASP | r2scan+rvv10 | 600 | Ba3Sn1O1 | 32.186 | 8 | −120.46198 | −0.003 | 0.0000 |
| VASP | r2scan+rvv10 | 600 | Ba3Sn1O1 | 32.186 | 20 | −120.49130 | 0.017 | 0.0000 |
| VASP | r2scan+rvv10 (spin) | 500 | Ba2 | 62.458 | 15 | −54.72554 |  | 0.0273 |
| VASP | r2scan+rvv10 (spin) | 600 | Ba2 | 65.965 | 32 | −54.73728 | −0.003 | 0.0012 |
| VASP | r2scan+rvv10 (spin) | 600 | Ba2 | 66.078 | 32 | −54.73729 | −0.001 | 0.0023 |
| VASP | r2scan+rvv10 (spin) | 600 | Ba2 | 65.851 | 32 | −54.73733 | 0.003 | 0.0002 |
| VASP | r2scan+rvv10 | 600 | Ba2 | 65.851 | 153 | −54.69261 | −0.358 | 0.0000 |
| VASP | r2scan+rvv10 | 600 | Ba2 | 62.772 | 153 | −54.70262 | 0.028 | 0.0000 |
| VASP | r2scan+rvv10 (spin) | 500 | W1 | 15.936 | 20 | −53.06395 |  | 0.0000 |
| VASP | r2scan+rvv10 | 600 | W1 | 15.806 | 56 | −53.12511 | 0.123 | 0.0000 |
| VASP | r2scan+rvv10 (spin) | 500 | W1 | 15.806 | 104 | −53.12903 |  | 0.0000 |
| VASP | r2scan+rvv10 | 500 | W1 | 15.806 | 104 | −53.12903 |  | 0.0000 |
| VASP | r2scan+rvv10 | 600 | W1 | 15.806 | 220 | −53.14723 | −0.323 | 0.0000 |
